# Self-consistent phonons for F1-1: Sr3Y13Al4

Its self-consistent runs, the preliminary ones and those for corrections included. Energies and band edges depend on the cutoff and k-points, and different programs and functionals share no zero
| Program | Functional | Cutoff (eV) | Cell | Å³/atom | k-points | Energy (eV) | Pressure (GPa) | Largest force (eV/Å) |
| --- | --- | --- | --- | --- | --- | --- | --- | --- |
| Our DFT code | r2scan+rvv10 | 500 | Sr3Y13Al4 | 31.750 | 9 | −62981.05072 | −0.053 | 0.0753 |
| Our DFT code | r2scan+rvv10 | 500 | Sr3Y13Al4 | 31.695 | 22 | −62981.10176 | −0.004 | 0.0091 |
| Our DFT code | r2scan+rvv10 | 500 | Sr3Y13Al4 | 31.695 | 48 | −62981.10869 | −0.009 | 0.0207 |
| Our DFT code | r2scan+rvv10 | 500 | Sr3Y13Al4 | 31.695 | 24 | −62981.10348 | −0.004 | 0.0181 |
| Our DFT code | r2scan+rvv10 | 500 | Sr9Y39Al12 | 32.164 | 8 | −188940.44951 | −0.150 | 1.2356 |
| Our DFT code | r2scan+rvv10 | 500 | Sr9Y39Al12 | 32.164 | 8 | −188940.59615 | −0.232 | 1.2618 |
| Our DFT code | r2scan+rvv10 | 500 | Sr9Y39Al12 | 32.164 | 8 | −188941.13591 | −0.280 | 0.9963 |
| Our DFT code | r2scan+rvv10 | 500 | Sr9Y39Al12 | 32.164 | 8 | −188940.31919 | −0.561 | 1.3083 |
| Our DFT code | r2scan+rvv10 | 500 | Sr9Y39Al12 | 32.164 | 8 | −188940.72973 | −0.356 | 1.2472 |
| Our DFT code | r2scan+rvv10 | 500 | Sr9Y39Al12 | 32.164 | 8 | −188940.52377 | −0.305 | 1.3431 |
| Our DFT code | r2scan+rvv10 | 500 | Sr9Y39Al12 | 32.164 | 8 | −188940.90731 | −0.268 | 0.9929 |
| Our DFT code | r2scan+rvv10 | 500 | Sr9Y39Al12 | 32.164 | 8 | −188941.21775 | −0.162 | 0.9262 |
| Our DFT code | r2scan+rvv10 | 500 | Sr9Y39Al12 | 32.164 | 8 | −188940.89381 | −0.279 | 1.1788 |
| Our DFT code | r2scan+rvv10 | 500 | Sr9Y39Al12 | 32.164 | 8 | −188940.17035 | −0.287 | 1.2678 |
| Our DFT code | r2scan+rvv10 | 500 | Sr9Y39Al12 | 32.164 | 8 | −188940.39483 | −0.145 | 1.8296 |
| Our DFT code | r2scan+rvv10 | 500 | Sr9Y39Al12 | 32.164 | 8 | −188940.67282 | −0.322 | 1.2110 |
| Our DFT code | r2scan+rvv10 | 500 | Sr9Y39Al12 | 32.164 | 8 | −188940.61565 | −0.128 | 1.4825 |
| Our DFT code | r2scan+rvv10 | 500 | Sr9Y39Al12 | 32.164 | 8 | −188940.39998 | −0.316 | 1.4296 |
